# Carrier masses: LiInAgAuI6, polymorph F3

The nominal charges in LiInAgAuI6 are Li +1, In +3, Ag +1, Au +1 and I -1.

Band edges (VASP, r²SCAN without spin–orbit coupling; interpolated by BoltzTraP2)
| State | Share that it stands for at 300 K | k-points | Valence top (eV) | Conduction bottom (eV) | Gap (eV) | Fit's miss at held-out points (meV) |
| --- | --- | --- | --- | --- | --- | --- |
| F3-1 | 0.73 | 52 | 1.835 | 3.964 | 2.130 | 2.2 |

Effective masses at 300 K and a net doping of 10¹⁷ per cm³, in mₑ (BoltzTraP2; the conductivity mass is the harmonic mean of three perpendicular axes; k and [u v w], a lattice direction within 8°, refer to the cell that was run, which may be oblique and unlike the conventional one, and directions in round brackets are Cartesian in its frame; ± is the largest change with a tenth of the k-points left out)
| State | Carriers | Edge's character in the run that relaxed the cell | Edge at k | Valleys there, with spin | Band's width (eV) | Conductivity mass | Lightest | Heaviest | Density-of-states mass |
| --- | --- | --- | --- | --- | --- | --- | --- | --- | --- |
| F3-1 | holes | I p 54%, Ag d 22%, Au d 20% | (0.5, 0, 0.5) | 2 | 0.29 | 2.61 ± 0.01 | 1.4 along [1 −1 0] | over 30 along [0 0 1] | 1.9 |
| F3-1 | electrons | In s 45%, I p 37%, I s 11% | (0, 0, 0) | 2 | 0.26 | 1.36 ± 0.04 | 0.78 along [1 0 0] | 3.3 along [0 0 1] | 0.79 |

The undoped crystal, with the gap for atoms at rest widened by 1.44 eV, as the dielectric-dependent hybrid of r²SCAN widens it
| State | T (K) | Gap (eV) | N_c (per cm³) | N_v (per cm³) | Carriers of each kind (per cm³) |
| --- | --- | --- | --- | --- | --- |
| F3-1 | 300 | 3.56 | 1.8×10¹⁹ | 6.3×10¹⁹ | 3.8×10⁻¹¹ |
| F3-1 | 600 | 3.56 | 1.0×10²⁰ | 2.1×10²⁰ | 1.6×10⁵ |
| F3-1 | 900 | 3.56 | 2.8×10²⁰ | 4.3×10²⁰ | 3.7×10¹⁰ |

The doped crystal at 300 K with one time between collisions (none for a conductivity mass over 3, and no Hall factor across an axis with such a mass)
| State | Carriers | Hall factor at 10¹⁷, for a field along the lightest, middle and heaviest axes |
| --- | --- | --- |
| F3-1 | holes | none, none, 0.97 |
| F3-1 | electrons | none, none, 1.20 |

No mobility from the Boltzmann equation
For holes and electrons: It would need the static permittivity and the elastic constants of this cell from DFT.

In a cell as long as F3-1's, BoltzTraP2's fit loses much of the dispersion along the long axis, as fitting a known band on the same k-points shows. So the electrons' mass along that axis is probably too large, and their conductivity mass a little too large. No error bar covers that.

Wall time and hardware
VASP, r²SCAN, the density and the bands at 52 k-points, with their fit; 40 atoms; 7628 s on 60 CPUs (AMD EPYC)
BoltzTraP2, four fits of the bands with their transport sums; 40 atoms; 16 s on 4 CPUs (Intel Xeon @ 2.80GHz)
BoltzTraP2, one fit with the sums for the Hall factor; 40 atoms; 8 s on 16 CPUs (AMD EPYC)

Further known sources of error: the electrons' incomplete convergence; the form of the fit or interpolation.
